# A search under pressure: Ga3CoCl6

DFT here is VASP in r²SCAN+rVV10.

S1 at 1.5 GPa, as DFT relaxed it:
R3; a 9.415, b 9.415, c 7.975, α 90.0, β 90.0, γ 120.0
Ga 9b 0.545 0.830 0.673
Co 3a 0.000 0.000 0.834
Cl 9b 0.976 0.781 0.294
Cl 9b 0.785 0.826 0.662
Ga has 3 Cl at 2.28–2.38 Å; Co has 3 Cl at 2.31 Å; Ga–Co contacts of 2.27 Å.

VASP's OSZICAR for S1 at 1.5 GPa, and the stress from its OUTCAR, to which the script adds a correction for the finite basis (the Pulay stress):
       N       E                     dE             d eps       ncg     rms          rms(c)
DAV:   1    -0.930608439424E+02   -0.93061E+02   -0.44392E+00  3032   0.567E+01    0.106E+01
DAV:   2    -0.100401328308E+03   -0.73405E+01   -0.31734E+01  2744   0.293E+02    0.334E+01
DAV:   3    -0.918102859426E+02    0.85910E+01   -0.21168E+01  2760   0.950E+01    0.196E+00
DAV:   4    -0.920573478473E+02   -0.24706E+00   -0.10780E+00  2976   0.552E+00    0.234E+00
DAV:   5    -0.920634871707E+02   -0.61393E-02   -0.10968E-01  3560   0.246E+00    0.354E+00
DAV:   6    -0.920598080096E+02    0.36792E-02   -0.17620E-02  3296   0.258E+00    0.444E+00
DAV:   7    -0.920611353820E+02   -0.13274E-02   -0.57808E-03  3024   0.264E-01    0.467E+00
DAV:   8    -0.920605479435E+02    0.58744E-03   -0.94951E-04  3184   0.505E-01    0.538E+00
DAV:   9    -0.904849007157E+02    0.15756E+01   -0.13829E+01  2088   0.140E+01    0.271E+01
DAV:  10    -0.913121125330E+02   -0.82721E+00   -0.10634E+00  2680   0.812E+00    0.196E+01
DAV:  11    -0.919753092143E+02   -0.66320E+00   -0.11373E+00  3376   0.353E+00    0.973E+00
DAV:  12    -0.919781486866E+02   -0.28395E-02   -0.77097E-02  2728   0.138E+00    0.101E+01
DAV:  13    -0.920574871995E+02   -0.79339E-01   -0.22812E-01  3392   0.147E+00    0.962E+00
DAV:  14    -0.920682129523E+02   -0.10726E-01   -0.30328E-02  3160   0.112E+00    0.880E+00
DAV:  15    -0.920699957088E+02   -0.17828E-02   -0.48806E-02  3464   0.100E+00    0.564E+00
DAV:  16    -0.920662260524E+02    0.37697E-02   -0.16335E-02  3096   0.106E+00    0.155E+00
DAV:  17    -0.920662529680E+02   -0.26916E-04   -0.35656E-03  3408   0.312E-01    0.152E+00
DAV:  18    -0.920660012573E+02    0.25171E-03   -0.88468E-04  3304   0.163E-01    0.152E+00
DAV:  19    -0.920659045811E+02    0.96676E-04   -0.29552E-04  3192   0.888E-02    0.163E+00
DAV:  20    -0.920657751137E+02    0.12947E-03   -0.51899E-03  3024   0.614E-01    0.310E+00
DAV:  21    -0.920645197200E+02    0.12554E-02   -0.54756E-03  2528   0.101E+00    0.447E+00
DAV:  22    -0.920640720422E+02    0.44768E-03   -0.55014E-03  3128   0.634E-01    0.233E+00
DAV:  23    -0.920641596899E+02   -0.87648E-04   -0.15836E-03  3008   0.336E-01    0.109E+00
DAV:  24    -0.920645245092E+02   -0.36482E-03   -0.43482E-04  3552   0.100E-01    0.541E-01
DAV:  25    -0.920653499444E+02   -0.82544E-03   -0.33029E-04  2816   0.123E-01    0.548E-01
DAV:  26    -0.920655189515E+02   -0.16901E-03   -0.11652E-04  2920   0.120E-01    0.805E-01
DAV:  27    -0.920653374268E+02    0.18152E-03   -0.54838E-05  3176   0.101E-01    0.729E-01
DAV:  28    -0.920650833742E+02    0.25405E-03   -0.18512E-05  2296   0.495E-02    0.516E-01
DAV:  29    -0.920648080150E+02    0.27536E-03   -0.18978E-05  2408   0.388E-02    0.233E-01
DAV:  30    -0.920648115644E+02   -0.35494E-05   -0.26536E-06  1480   0.202E-02    0.214E-01
DAV:  31    -0.920647143638E+02    0.97201E-04   -0.18371E-06  1528   0.343E-02    0.105E-01
DAV:  32    -0.920646499308E+02    0.64433E-04   -0.54130E-06  1784   0.231E-02    0.423E-02
DAV:  33    -0.920646526660E+02   -0.27353E-05   -0.16004E-06  1488   0.272E-02
   1 F= -.92064653E+02 E0= -.92064653E+02  d E =-.543984E-49
  in kB      10.56752    10.56752    10.62087     0.00016     0.00000     0.00000
  external pressure =       10.59 kB  Pullay stress =        0.00 kB

S49 at 1.5 GPa, as DFT relaxed it:
P1; a 6.050, b 7.636, c 14.631, α 103.9, β 91.2, γ 109.0
Ga 0.179 0.878 0.965
Ga 0.904 0.416 0.791
Ga 0.867 0.708 0.245
Ga 0.044 0.381 0.578
Ga 0.000 0.761 0.459
Ga 0.777 0.030 0.909
Ga 0.255 0.551 0.295
Ga 0.954 0.087 0.123
Ga 0.519 0.211 0.624
Co 0.801 0.825 0.997
Co 0.861 0.168 0.662
Co 0.881 0.502 0.332
Cl 0.268 0.369 0.138
Cl 0.040 0.336 0.923
Cl 0.463 0.150 0.945
Cl 0.428 0.783 0.043
Cl 0.654 0.560 0.864
Cl 0.824 0.613 0.083
Cl 0.212 0.700 0.813
Cl 0.095 0.703 0.602
Cl 0.469 0.486 0.603
Cl 0.689 0.950 0.747
Cl 0.752 0.914 0.526
Cl 0.213 0.147 0.713
Cl 0.314 0.042 0.470
Cl 0.123 0.012 0.250
Cl 0.545 0.821 0.276
Cl 0.504 0.452 0.372
Cl 0.721 0.239 0.202
Cl 0.919 0.296 0.420
Ga has 3 Cl at 2.27–2.43 Å; Co has 3 Cl at 2.30–2.35 Å; Ga–Co contacts of 2.27–2.29 Å.

VASP's OSZICAR for S49 at 1.5 GPa, and the stress from its OUTCAR, to which the script adds a correction for the finite basis (the Pulay stress):
       N       E                     dE             d eps       ncg     rms          rms(c)
DAV:   1    -0.276271069016E+03   -0.27627E+03   -0.83512E+00 13384   0.270E+01    0.829E+00
DAV:   2    -0.279891287112E+03   -0.36202E+01   -0.10609E+01 12616   0.108E+02    0.223E+01
DAV:   3    -0.275667672830E+03    0.42236E+01   -0.52038E+00 13616   0.498E+01    0.320E+00
DAV:   4    -0.275844067442E+03   -0.17639E+00   -0.10110E+00 14648   0.134E+01    0.405E+00
DAV:   5    -0.275809691948E+03    0.34375E-01   -0.23771E-01 14480   0.880E+00    0.386E+00
DAV:   6    -0.275817665004E+03   -0.79731E-02   -0.98413E-02 14536   0.257E+00    0.590E+00
DAV:   7    -0.275848349413E+03   -0.30684E-01   -0.14888E-01 14200   0.512E+00    0.247E+00
DAV:   8    -0.275838363611E+03    0.99858E-02   -0.95003E-02 14408   0.567E+00    0.219E+00
DAV:   9    -0.275841339290E+03   -0.29757E-02   -0.41217E-02 14696   0.126E+00    0.287E+00
DAV:  10    -0.275843120450E+03   -0.17812E-02   -0.18346E-02 14568   0.979E-01    0.439E+00
DAV:  11    -0.275843390457E+03   -0.27001E-03   -0.14238E-02 14248   0.673E-01    0.414E+00
DAV:  12    -0.275843530447E+03   -0.13999E-03   -0.88928E-03 14720   0.543E-01    0.365E+00
DAV:  13    -0.275841726330E+03    0.18041E-02   -0.87980E-03 14112   0.598E-01    0.242E+00
DAV:  14    -0.275841868178E+03   -0.14185E-03   -0.45500E-03 14392   0.380E-01    0.253E+00
DAV:  15    -0.275841617959E+03    0.25022E-03   -0.24700E-03 12448   0.282E-01    0.255E+00
DAV:  16    -0.275842149177E+03   -0.53122E-03   -0.12191E-03 11328   0.220E-01    0.295E+00
DAV:  17    -0.275837534649E+03    0.46145E-02   -0.18002E-03 13920   0.510E-01    0.342E-01
DAV:  18    -0.275837539651E+03   -0.50020E-05   -0.84944E-04 14688   0.197E-01    0.326E-01
DAV:  19    -0.275837534080E+03    0.55700E-05   -0.28767E-04 10992   0.131E-01    0.374E-01
DAV:  20    -0.275837449482E+03    0.84598E-04   -0.13787E-04  8832   0.106E-01    0.343E-01
DAV:  21    -0.275837012041E+03    0.43744E-03   -0.32285E-04 12208   0.240E-01    0.497E-02
DAV:  22    -0.275836947185E+03    0.64856E-04   -0.12485E-04 11000   0.119E-01    0.666E-02
DAV:  23    -0.275836961416E+03   -0.14231E-04   -0.25656E-05  7040   0.532E-02    0.516E-02
DAV:  24    -0.275836845689E+03    0.11573E-03   -0.10059E-05  6168   0.586E-02    0.126E-01
DAV:  25    -0.275836972947E+03   -0.12726E-03   -0.58155E-06  6080   0.404E-02    0.371E-02
DAV:  26    -0.275836964596E+03    0.83503E-05   -0.47458E-06  6080   0.379E-02
   1 F= -.27583696E+03 E0= -.27583696E+03  d E =-.183587E-30
  in kB       9.88732     9.78415     9.69249     0.04658    -0.05821     0.08191
  external pressure =        9.79 kB  Pullay stress =        0.00 kB

S147 at 1.5 GPa, as DFT relaxed it:
P1; a 6.050, b 7.640, c 9.526, α 88.3, β 80.7, γ 71.4
Ga 0.805 0.420 0.636
Ga 0.029 0.907 0.130
Ga 0.971 0.468 0.311
Ga 0.512 0.098 0.060
Ga 0.216 0.593 0.550
Ga 0.922 0.975 0.811
Co 0.859 0.160 0.006
Co 0.842 0.665 0.503
Cl 0.457 0.814 0.092
Cl 0.229 0.701 0.779
Cl 0.077 0.597 0.096
Cl 0.218 0.207 0.928
Cl 0.697 0.420 0.879
Cl 0.732 0.347 0.211
Cl 0.496 0.315 0.579
Cl 0.286 0.195 0.290
Cl 0.070 0.122 0.614
Cl 0.894 0.912 0.370
Cl 0.473 0.737 0.439
Cl 0.681 0.867 0.701
Ga has 3 Cl at 2.27–2.43 Å; Co has 3 Cl at 2.30–2.35 Å; Ga–Co contacts of 2.27–2.28 Å.

VASP's OSZICAR for S147 at 1.5 GPa, and the stress from its OUTCAR, to which the script adds a correction for the finite basis (the Pulay stress):
       N       E                     dE             d eps       ncg     rms          rms(c)
DAV:   1    -0.185430248347E+03   -0.18543E+03   -0.82244E+00  8504   0.493E+01    0.137E+01
DAV:   2    -0.197018892395E+03   -0.11589E+02   -0.44953E+01  8200   0.274E+02    0.415E+01
DAV:   3    -0.183308093468E+03    0.13711E+02   -0.18297E+01  8744   0.934E+01    0.283E+00
DAV:   4    -0.183763911953E+03   -0.45582E+00   -0.24115E+00  8744   0.767E+00    0.316E+00
DAV:   5    -0.183777405815E+03   -0.13494E-01   -0.21365E-01  9344   0.711E+00    0.409E+00
DAV:   6    -0.183809141558E+03   -0.31736E-01   -0.81946E-02  9152   0.580E+00    0.566E+00
DAV:   7    -0.183824959470E+03   -0.15818E-01   -0.57655E-02  8992   0.212E+00    0.399E+00
DAV:   8    -0.183784470952E+03    0.40489E-01   -0.85595E-02  9272   0.821E+00    0.116E+00
DAV:   9    -0.183786728144E+03   -0.22572E-02   -0.27730E-02  8024   0.610E-01    0.153E+00
DAV:  10    -0.183788910543E+03   -0.21824E-02   -0.84599E-03  9272   0.144E+00    0.318E+00
DAV:  11    -0.183788286490E+03    0.62405E-03   -0.40813E-03  9008   0.914E-01    0.275E+00
DAV:  12    -0.183787543377E+03    0.74311E-03   -0.30791E-03  9120   0.419E-01    0.201E+00
DAV:  13    -0.183787081431E+03    0.46195E-03   -0.97879E-04  8512   0.195E-01    0.179E+00
DAV:  14    -0.183786641976E+03    0.43946E-03   -0.47425E-04  7072   0.121E-01    0.152E+00
DAV:  15    -0.183784535209E+03    0.21068E-02   -0.44881E-04  9072   0.329E-01    0.456E-01
DAV:  16    -0.183783939378E+03    0.59583E-03   -0.30409E-04  7784   0.218E-01    0.624E-01
DAV:  17    -0.183783973716E+03   -0.34338E-04   -0.12759E-04  8200   0.137E-01    0.466E-01
DAV:  18    -0.183783884663E+03    0.89052E-04   -0.70515E-05  6448   0.115E-01    0.411E-01
DAV:  19    -0.183783843184E+03    0.41480E-04   -0.61616E-04  8784   0.320E-01    0.143E-01
DAV:  20    -0.183783904956E+03   -0.61772E-04   -0.16552E-04  8168   0.126E-01    0.580E-02
DAV:  21    -0.183783955081E+03   -0.50125E-04   -0.17764E-05  4792   0.631E-02    0.799E-02
DAV:  22    -0.183783948171E+03    0.69100E-05   -0.47050E-05  5432   0.112E-01    0.836E-02
DAV:  23    -0.183783894504E+03    0.53667E-04   -0.80510E-06  3704   0.406E-02    0.408E-02
DAV:  24    -0.183783924847E+03   -0.30343E-04   -0.34409E-06  3920   0.394E-02    0.655E-02
DAV:  25    -0.183783902740E+03    0.22107E-04   -0.45194E-06  3808   0.315E-02    0.461E-02
DAV:  26    -0.183783873339E+03    0.29400E-04   -0.16635E-06  3864   0.305E-02    0.185E-02
DAV:  27    -0.183783851336E+03    0.22004E-04   -0.12064E-06  3808   0.220E-02    0.317E-03
DAV:  28    -0.183783853019E+03   -0.16831E-05   -0.92494E-07  3576   0.218E-02
   1 F= -.18378385E+03 E0= -.18378385E+03  d E =-.147700E-18
  in kB      10.09602    10.21923    10.16563    -0.01276    -0.01883    -0.05713
  external pressure =       10.16 kB  Pullay stress =        0.00 kB

GaCo at 1.5 GPa, as DFT relaxed it:
Pm-3m; a 2.832, b 2.832, c 2.832, α 90.0, β 90.0, γ 90.0
Ga 1a 0.000 0.000 0.000
Co 1b 0.500 0.500 0.500
Ga has 14 neighbours at 2.45–2.83 Å; Co has 14 neighbours at 2.45–2.83 Å.

VASP's OSZICAR for GaCo at 1.5 GPa, and the stress from its OUTCAR, to which the script adds a correction for the finite basis (the Pulay stress):
       N       E                     dE             d eps       ncg     rms          rms(c)
DAV:   1     0.189557926702E+03    0.18956E+03   -0.18690E+04 15184   0.281E+03
DAV:   2    -0.280577965620E+02   -0.21762E+03   -0.20412E+03 16144   0.590E+02
DAV:   3    -0.349582315474E+02   -0.69004E+01   -0.68889E+01 15024   0.956E+01
DAV:   4    -0.350448712491E+02   -0.86640E-01   -0.86631E-01 13744   0.682E+00
DAV:   5    -0.350483057520E+02   -0.34345E-02   -0.34345E-02 15344   0.137E+00
DAV:   6    -0.350483711663E+02   -0.65414E-04   -0.65413E-04 14336   0.161E-01    0.236E+01
DAV:   7    -0.243952799920E+02    0.10653E+02   -0.15555E+01 12992   0.185E+02    0.136E+01
DAV:   8    -0.248049685454E+02   -0.40969E+00   -0.16048E+00 16512   0.487E+01    0.717E+00
DAV:   9    -0.251591937209E+02   -0.35423E+00   -0.27016E-01 15184   0.186E+01    0.334E+00
DAV:  10    -0.252525978841E+02   -0.93404E-01   -0.11456E-01 16592   0.106E+01    0.223E+00
DAV:  11    -0.252823737981E+02   -0.29776E-01   -0.66526E-02 16064   0.709E+00    0.164E+00
DAV:  12    -0.252785947932E+02    0.37790E-02   -0.25075E-02 16208   0.284E+00    0.841E-01
DAV:  13    -0.252838556664E+02   -0.52609E-02   -0.16021E-03 17024   0.855E-01    0.300E-01
DAV:  14    -0.252859535181E+02   -0.20979E-02   -0.17624E-03 16464   0.101E+00    0.143E-01
DAV:  15    -0.252861353897E+02   -0.18187E-03   -0.24391E-04 16688   0.345E-01    0.890E-02
DAV:  16    -0.252861753242E+02   -0.39935E-04   -0.15340E-04 15648   0.252E-01    0.413E-02
DAV:  17    -0.252861904523E+02   -0.15128E-04   -0.47237E-05 16752   0.103E-01    0.242E-02
DAV:  18    -0.252861960732E+02   -0.56209E-05   -0.85445E-06 16784   0.607E-02    0.861E-03
DAV:  19    -0.252861977977E+02   -0.17245E-05   -0.13029E-06 14064   0.274E-02    0.494E-03
DAV:  20    -0.252861981842E+02   -0.38653E-06   -0.86290E-08  6944   0.442E-03
   1 F= -.25286198E+02 E0= -.25283357E+02  d E =-.568317E-02  mag=     0.3785
  in kB      -9.12179    -9.12179    -9.12179     0.00000     0.00000    -0.00000
  external pressure =       -9.12 kB  Pullay stress =        0.00 kB

GaCl3 at 1.5 GPa, as DFT relaxed it:
R-3; a 5.936, b 5.936, c 16.867, α 90.0, β 90.0, γ 120.0
Ga 6c 0.333 0.667 0.333
Cl 18f 0.667 0.984 0.253
Ga has 6 Cl at 2.36 Å.

VASP's OSZICAR for GaCl3 at 1.5 GPa, and the stress from its OUTCAR, to which the script adds a correction for the finite basis (the Pulay stress):
       N       E                     dE             d eps       ncg     rms          rms(c)
DAV:   1    -0.671389438614E+02   -0.67139E+02   -0.20077E+00  5864   0.131E+01    0.329E+00
DAV:   2    -0.671188172146E+02    0.20127E-01   -0.16201E-01  6256   0.718E+00    0.234E+00
DAV:   3    -0.671233536683E+02   -0.45365E-02   -0.42257E-02  6944   0.187E+00    0.138E+00
DAV:   4    -0.671216452600E+02    0.17084E-02   -0.87082E-03  7384   0.141E+00    0.658E-01
DAV:   5    -0.671209378586E+02    0.70740E-03   -0.12918E-03  6776   0.339E-01    0.158E-01
DAV:   6    -0.671208905729E+02    0.47286E-04   -0.16366E-04  6264   0.114E-01    0.275E-02
DAV:   7    -0.671209427803E+02   -0.52207E-04   -0.37265E-05  5896   0.302E-02    0.140E-02
DAV:   8    -0.671209299074E+02    0.12873E-04   -0.33438E-06  4320   0.170E-02    0.658E-03
DAV:   9    -0.671209504193E+02   -0.20512E-04   -0.71417E-07  3664   0.131E-02    0.592E-03
DAV:  10    -0.671209354810E+02    0.14938E-04   -0.40720E-07  3640   0.115E-02    0.387E-03
DAV:  11    -0.671209424558E+02   -0.69748E-05   -0.22235E-07  3416   0.789E-03    0.982E-04
DAV:  12    -0.671209425630E+02   -0.10717E-06   -0.11238E-07  3344   0.273E-03
   1 F= -.67120943E+02 E0= -.67120943E+02  d E =-.135474E-12
  in kB      12.77640    12.77640    12.54477    -0.00000    -0.00000     0.00000
  external pressure =       12.70 kB  Pullay stress =        0.00 kB
